# The study of self-trapping for S12: Sr4Cu8Si5Se3O24

Its other runs
| Program | Run | Functional | Cutoff or basis | Atoms | k-mesh | Energy (eV) | Levels round the gap (eV) |
| --- | --- | --- | --- | --- | --- | --- | --- |
| VASP | supercell | pbesol | 300 eV | 88 | one point | −569.93211 | 4.255 4.292 6.082 6.203 |
| VASP | supercell | r2scan+rvv10 | 420 eV | 88 | one point | −907.63583 | 4.021 4.053 6.137 6.237 |
| VASP | supercell distorted for a carrier | pbesol | 300 eV | 88 | one point | −568.89229 | 4.149 4.274 4.493 5.785 |
| VASP | supercell distorted for a carrier | pbesol | 300 eV | 88 | one point | −569.15855 | 4.223 4.304 4.728 5.965 |
| VASP | supercell distorted for a carrier | pbesol | 300 eV | 88 | one point | −569.07611 | 4.252 4.315 4.783 5.904 |
| VASP | supercell distorted for a carrier | pbesol | 300 eV | 88 | one point | −568.98389 | 4.194 4.222 4.500 5.893 |
| VASP | supercell distorted for a carrier | pbesol | 300 eV | 88 | one point | −568.86100 | 4.171 4.276 4.498 5.816 |
| VASP | supercell distorted for a carrier | r2scan+rvv10 | 420 eV | 88 | one point | −906.49708 | 3.888 4.027 4.253 6.032 |
| VASP | supercell distorted for a carrier | r2scan+rvv10 | 420 eV | 88 | one point | −906.52100 | 3.898 4.049 4.279 6.081 |
| VASP | supercell distorted for a carrier | r2scan+rvv10 | 420 eV | 88 | one point | −906.78708 | 3.857 3.868 4.260 6.053 |
| VASP | supercell distorted for a carrier | r2scan+rvv10 | 420 eV | 88 | one point | −906.80191 | 3.866 3.885 4.272 6.074 |
| VASP | supercell | pbesol | 300 eV | 88 | one point | −569.92911 | 4.252 4.288 6.079 6.180 |
| VASP | supercell | pbesol | 300 eV | 88 | one point | −569.92867 | 4.251 4.290 6.082 6.188 |
| VASP | supercell | pbesol | 300 eV | 88 | one point | −569.93087 | 4.250 4.290 6.073 6.197 |
| VASP | supercell | pbesol | 300 eV | 88 | one point | −569.93105 | 4.251 4.294 6.075 6.196 |
